# A search for the easiest sulfiding for S9: Rb3Er2Cl3O12

Its self-consistent runs, the preliminary ones and those for corrections included. Energies and band edges depend on the cutoff and k-points, and different programs and functionals share no zero
| Program | Functional | Cutoff (eV) | Cell | Å³/atom | k-points | Energy (eV) | Pressure (GPa) | Largest force (eV/Å) |
| --- | --- | --- | --- | --- | --- | --- | --- | --- |
| VASP | r2scan+rvv10 (spin) | 500 | Rb1Cl1 | 30.487 | 10 | −26.13066 |  | 0.0000 |
| VASP | r2scan+rvv10 | 600 | Rb1Cl1 | 29.433 | 8 | −26.13738 | 0.025 | 0.0000 |
| VASP | r2scan+rvv10 | 600 | Rb1Cl1 | 29.433 | 28 | −26.13756 | 0.069 | 0.0000 |
| VASP | r2scan+rvv10 (spin) | 500 | Rb4Cl4O16 | 16.936 | 6 | −197.04025 |  | 0.1955 |
| VASP | r2scan+rvv10 | 600 | Rb4Cl4O16 | 15.937 | 6 | −197.30579 | −0.002 | 0.0262 |
| VASP | r2scan+rvv10 | 600 | Rb4Cl4O16 | 15.937 | 18 | −197.30600 | −0.077 | 0.0265 |
| VASP | r2scan+rvv10 (spin) | 500 | O8 | 12.975 | 12 | −45.84282 |  | 0.6843 |
| VASP | r2scan+rvv10 (spin) | 600 | O8 | 16.454 | 12 | −46.56325 | 0.070 | 0.0352 |
| VASP | r2scan+rvv10 (spin) | 600 | O8 | 16.393 | 9 | −46.56359 | 0.007 | 0.0042 |
| VASP | r2scan+rvv10 | 500 | O8 | 16.393 | 9 | −40.87265 |  | 0.2181 |
| VASP | r2scan+rvv10 (spin) | 500 | O8 | 16.393 | 9 | −46.54343 |  | 0.1065 |
| VASP | r2scan+rvv10 (spin) | 500 | O8 | 16.393 | 9 | −46.54144 |  | 0.0978 |
| VASP | r2scan+rvv10 (spin) | 500 | O16 | 16.393 | 9 | −93.06973 |  | 0.0946 |
| VASP | r2scan+rvv10 (spin) | 500 | O16 | 16.393 | 10 | −93.08538 |  | 0.0902 |
| VASP | r2scan+rvv10 (spin) | 600 | O8 | 16.393 | 26 | −46.56325 | −0.108 | 0.0045 |
| VASP | r2scan+rvv10 (spin) | 500 | O8 | 12.975 | 24 | −45.84319 |  | 0.6848 |
| VASP | r2scan+rvv10 (spin) | 500 | O8 | 12.975 | 24 | −46.15198 |  | 0.6853 |
| VASP | r2scan+rvv10 (spin) | 500 | O16 | 12.975 | 22 | −92.15458 |  | 0.7489 |
| VASP | r2scan+rvv10 (spin) | 500 | Rb1Cl1 | 36.084 | 8 | −26.12473 |  | 0.0000 |
| VASP | r2scan+rvv10 | 600 | Rb1Cl1 | 35.163 | 8 | −26.12952 | 0.007 | 0.0000 |
| VASP | r2scan+rvv10 | 600 | Rb1Cl1 | 35.163 | 20 | −26.12961 | 0.046 | 0.0000 |
| VASP | r2scan+rvv10 | 600 | S1H2 | 650.000 | 1 | −14.82476 | −0.001 | 0.0001 |
| VASP | r2scan+rvv10 | 600 | S1H2 | 650.000 | 1 | −14.82476 | −0.001 | 0.0002 |
| VASP | r2scan+rvv10 | 600 | O1H2 | 650.000 | 1 | −15.06425 | −0.002 | 0.0013 |
| VASP | r2scan+rvv10 | 600 | O1H2 | 650.000 | 1 | −15.06427 | −0.002 | 0.0012 |
| VASP | r2scan+rvv10 (spin, 4f in the core) | 500 | Er4S2O12 | 11.409 | 12 | −274.18133 |  | 0.1741 |
| VASP | r2scan+rvv10 (4f in the core) | 600 | Er4S2O12 | 11.259 | 7 | −274.24818 | 0.022 | 0.0089 |
| VASP | r2scan+rvv10 (4f in the core) | 600 | Er4S2O12 | 11.259 | 35 | −274.24926 | 0.013 | 0.0081 |
